# Adsorption by DFT for S43: K2CrPdO5

Its self-consistent runs, the preliminary ones and those for corrections included. Energies and band edges depend on the cutoff and k-points, and different programs and functionals share no zero. A gap that is reported also takes in k-points off these meshes
| Program | Functional | Cutoff (eV) | Cell | Å³/atom | k-points | Energy (eV) | Band edges on its mesh (eV) | Pressure (GPa) | Largest force (eV/Å) |
| --- | --- | --- | --- | --- | --- | --- | --- | --- | --- |
| Our DFT code | r2scan+rvv10 | 500 | K8Pd4Cr4O20 | 15.037 | 10 | −65172.99676 | 6.8043 7.8404 | −0.041 | 0.0748 |
| Our DFT code | r2scan+rvv10 | 500 | K8Pd4Cr4O20 | 15.039 | 10 | −65172.99744 | 6.8061 7.8437 | 0.006 | 0.0084 |
| Our DFT code | r2scan+rvv10 | 500 | K8Pd4Cr4O20 | 15.039 | 30 | −65172.99743 | 6.8170 7.8425 | 0.006 | 0.0084 |
| Our DFT code | r2scan+rvv10 | 500 | O20K8Cr4Pd4 | 32.442 | 4 | −65170.95584 | 0.5104 1.6605 | −0.024 | 0.1658 |
| Our DFT code | r2scan+rvv10 | 500 | O20K8Cr4Pd4 | 32.442 | 4 | −65170.95293 | 0.5031 1.6565 | −0.039 | 0.1658 |
| Our DFT code | r2scan+rvv10 (spin) | 500 | O21K8Cr4Pd4H1 | 30.735 | 4 | −65754.26993 | 0.4265 1.5410 | 0.045 | 0.3989 |
| Our DFT code | r2scan+rvv10 (spin) | 500 | O21K8Cr4Pd4H1 | 30.735 | 4 | −65754.26993 | 0.4265 1.5409 | 0.045 | 0.3989 |
| Our DFT code | r2scan+rvv10 (spin) | 500 | O21K8Cr4Pd4H1 | 30.735 | 4 | −65753.70782 | 0.6875 1.7539 | −0.117 | 0.3587 |
| Our DFT code | r2scan+rvv10 (spin) | 500 | O21K8Cr4Pd4H1 | 30.735 | 4 | −65753.32378 | 0.4557 0.4585 | −0.315 | 0.5970 |
| Our DFT code | r2scan+rvv10 (spin) | 500 | O21K8Cr4Pd4H1 | 30.735 | 4 | −65752.58454 |  | −0.351 | 0.5277 |
| Our DFT code | r2scan+rvv10 (spin) | 500 | O21K8Cr4Pd4H1 | 30.735 | 5 | −65754.27942 | 0.3675 1.4791 | 0.002 | 0.3962 |
| Our DFT code | r2scan+rvv10 (spin) | 500 | O21K8Cr4Pd4H1 | 30.735 | 5 | −65753.73123 | 0.5177 1.6053 | −0.121 | 0.4004 |
| Our DFT code | r2scan+rvv10 (spin) | 500 | O21K8Cr4Pd4H1 | 30.735 | 5 | −65754.27920 | 0.3688 1.4777 | 0.006 | 0.4026 |
| Our DFT code | r2scan+rvv10 (spin) | 500 | O21K8Cr4Pd4H1 | 30.735 | 11 | −65754.28058 | 0.3739 1.4478 | 0.002 | 0.3965 |
| Our DFT code | r2scan+rvv10 | 500 | O20K8Cr4Pd4 | 32.442 | 9 | −65170.95297 | 0.5053 1.6364 | −0.038 | 0.1604 |
| Our DFT code | r2scan+rvv10 | 500 | O20K8Cr4Pd4 | 32.442 | 5 | −65170.95285 | 0.5037 1.6573 | −0.039 | 0.1659 |
| Our DFT code | r2scan+rvv10 | 500 | O20K8Cr4Pd4 | 32.442 | 4 | −65170.95294 | 0.5031 1.6565 | −0.039 | 0.1658 |
| Our DFT code | r2scan+rvv10 | 500 | O21K8Cr4Pd4C1 | 30.735 | 4 | −65988.84220 | 0.7084 1.8578 | −0.054 | 0.2113 |
| Our DFT code | r2scan+rvv10 | 500 | O21K8Cr4Pd4C1 | 30.735 | 4 | −65988.97391 | 0.6852 1.8325 | −0.041 | 0.1669 |
| Our DFT code | r2scan+rvv10 | 500 | O21K8Cr4Pd4C1 | 30.735 | 4 | −65988.94824 | 0.7015 1.8534 | −0.060 | 0.1664 |
| Our DFT code | r2scan+rvv10 | 500 | O21K8Cr4Pd4C1 | 30.735 | 5 | −65988.98484 | 0.6687 1.8178 | −0.013 | 0.1682 |
| Our DFT code | r2scan+rvv10 | 500 | O21K8Cr4Pd4C1 | 30.735 | 5 | −65988.98510 | 0.6662 1.8152 | −0.009 | 0.1695 |
| Our DFT code | r2scan+rvv10 | 500 | O21K8Cr4Pd4C1 | 30.735 | 5 | −65988.84388 | 0.7109 1.8598 | −0.032 | 0.1659 |
| Our DFT code | r2scan+rvv10 | 500 | O21K8Cr4Pd4C1 | 30.735 | 11 | −65988.98540 | 0.6692 1.7964 | −0.009 | 0.1681 |
| Our DFT code | r2scan+rvv10 | 500 | O20K8Cr4Pd4 | 32.442 | 5 | −65170.95290 | 0.5026 1.6561 | −0.034 | 0.1659 |
| Our DFT code | r2scan+rvv10 | 500 | O1H2 | 650.000 | 1 | −599.93122 | −7.5152 −0.2824 | −0.000 | 0.0027 |
| Our DFT code | r2scan+rvv10 | 500 | H2 | 975.000 | 1 | −31.80139 | −10.7587 0.1264 | 0.000 | 0.0089 |
| Our DFT code | r2scan+rvv10 | 500 | O1C1 | 975.000 | 1 | −817.71846 | −9.3263 −1.5222 | 0.000 | 0.0030 |
